# A comparison of methods: K5Mn5Se3Br9 (part 2 of 2)

The nominal charges in K5Mn5Se3Br9 are K +1, Mn +2, Se -2 and Br -1.

VASP's OUTCAR for polymorph S80, relaxed in r2SCAN+D3(BJ)
  FREE ENERGIE OF THE ION-ELECTRON SYSTEM (eV)
  ---------------------------------------------------
  free  energy   TOTEN  =      -321.30358683 eV
  energy  without entropy=     -321.30358683  energy(sigma->0) =     -321.30358683
 Edisp (eV)   -2.70045
  in kB      -4.41810    -2.23899    -2.57512     0.00501     0.01561     0.00711
  external pressure =       -3.08 kB  Pullay stress =        0.00 kB
 VOLUME and BASIS-vectors are now :
 -----------------------------------------------------------------------------
  energy-cutoff  :      600.00
  volume of cell :      662.92
      direct lattice vectors                 reciprocal lattice vectors
     4.182494589  0.000995864  0.000380888     0.239105665 -0.049475607 -0.023312703
     2.085636928 10.078371714  0.002318188    -0.000022105  0.099230796 -0.016711373
     2.081664106  2.649227004 15.728144450    -0.000005787 -0.000013428  0.063583319
  length of vectors
     4.182494724 10.291912513 16.084969910     0.245281139  0.100628134  0.063583320

VASP's OUTCAR for polymorph S80, relaxed in r2SCAN+D4
  FREE ENERGIE OF THE ION-ELECTRON SYSTEM (eV)
  ---------------------------------------------------
  free  energy   TOTEN  =      -320.29577442 eV
  energy  without entropy=     -320.29577442  energy(sigma->0) =     -320.29577442
  Edisp (eV):   -1.65805
  in kB      -4.34693    -2.25090    -2.62752     0.00142     0.01852     0.00986
  external pressure =       -3.08 kB  Pullay stress =        0.00 kB
 VOLUME and BASIS-vectors are now :
 -----------------------------------------------------------------------------
  energy-cutoff  :      600.00
  volume of cell :      674.62
      direct lattice vectors                 reciprocal lattice vectors
     4.196837565  0.001060230  0.000288270     0.238288599 -0.048939333 -0.023097504
     2.092935613 10.178570274  0.025555059    -0.000023673  0.098292842 -0.016867857
     2.088488599  2.711930297 15.800103791    -0.000004309 -0.000158086  0.063318427
  length of vectors
     4.196837709 10.391550672 16.166620871     0.244356317  0.099729675  0.063318624

VASP's OUTCAR for polymorph S80, relaxed in r2SCAN+rVV10
  FREE ENERGIE OF THE ION-ELECTRON SYSTEM (eV)
  ---------------------------------------------------
  free  energy   TOTEN  =      -312.43770953 eV
  energy  without entropy=     -312.43770953  energy(sigma->0) =     -312.43770953
  in kB      -4.40088    -1.82723    -2.20155     0.01819    -0.02045     0.01457
  external pressure =       -2.81 kB  Pullay stress =        0.00 kB
 VOLUME and BASIS-vectors are now :
 -----------------------------------------------------------------------------
  energy-cutoff  :      600.00
  volume of cell :      661.92
      direct lattice vectors                 reciprocal lattice vectors
     4.186870175  0.000787636  0.000629860     0.238854689 -0.049570954 -0.023068416
     2.083536824 10.059381776 -0.042942444    -0.000016111  0.099339902 -0.017129235
     2.078909395  2.708423637 15.705374495    -0.000009623  0.000273608  0.063626560
  length of vectors
     4.186870297 10.272980652 16.072218605     0.245032638  0.100805888  0.063627149

VASP's OUTCAR for polymorph S8, relaxed in r2SCAN+D3(BJ)
  FREE ENERGIE OF THE ION-ELECTRON SYSTEM (eV)
  ---------------------------------------------------
  free  energy   TOTEN  =      -321.32445623 eV
  energy  without entropy=     -321.32445623  energy(sigma->0) =     -321.32445623
 Edisp (eV)   -2.73881
  in kB      -2.25343    -4.29811    -2.51117     0.00000    -0.00000     0.01949
  external pressure =       -3.02 kB  Pullay stress =        0.00 kB
 VOLUME and BASIS-vectors are now :
 -----------------------------------------------------------------------------
  energy-cutoff  :      600.00
  volume of cell :      653.65
      direct lattice vectors                 reciprocal lattice vectors
     0.000000000 -4.192747240 -0.000000000    -0.046445182 -0.238507104 -0.021219577
   -10.767864336  2.096373620  0.005439191    -0.092855475 -0.000000000  0.026629461
    -4.151558953  2.096373620-14.476259122    -0.000034889  0.000000000 -0.069068614
  length of vectors
     4.192747240 10.970037115 15.205009117     0.243912000  0.096598486  0.069068623

VASP's OUTCAR for polymorph S8, relaxed in r2SCAN+D4
  FREE ENERGIE OF THE ION-ELECTRON SYSTEM (eV)
  ---------------------------------------------------
  free  energy   TOTEN  =      -320.30654295 eV
  energy  without entropy=     -320.30654295  energy(sigma->0) =     -320.30654295
  Edisp (eV):   -1.69462
  in kB      -2.37781    -4.34896    -2.58586     0.00000    -0.00000     0.04733
  external pressure =       -3.10 kB  Pullay stress =        0.00 kB
 VOLUME and BASIS-vectors are now :
 -----------------------------------------------------------------------------
  energy-cutoff  :      600.00
  volume of cell :      662.22
      direct lattice vectors                 reciprocal lattice vectors
     0.000000000 -4.205141066 -0.000000000    -0.046229507 -0.237804151 -0.021148528
   -10.821967530  2.102570533  0.013912506    -0.092370670 -0.000000000  0.026422927
    -4.161061206  2.102570533-14.546458762    -0.000088345  0.000000000 -0.068719982
  length of vectors
     4.205141066 11.024335700 15.275296911     0.243177387  0.096075552  0.068720039

VASP's OUTCAR for polymorph S8, relaxed in r2SCAN+rVV10
  FREE ENERGIE OF THE ION-ELECTRON SYSTEM (eV)
  ---------------------------------------------------
  free  energy   TOTEN  =      -312.46650103 eV
  energy  without entropy=     -312.46650103  energy(sigma->0) =     -312.46650103
  in kB      -1.71735    -4.35036    -2.21788     0.00000    -0.00000     0.16983
  external pressure =       -2.76 kB  Pullay stress =        0.00 kB
 VOLUME and BASIS-vectors are now :
 -----------------------------------------------------------------------------
  energy-cutoff  :      600.00
  volume of cell :      654.14
      direct lattice vectors                 reciprocal lattice vectors
    -0.000000000 -4.201180084 -0.000000000    -0.046352242 -0.238028359 -0.021455879
   -10.760443351  2.100590042 -0.057295654    -0.093072464 -0.000000000  0.026197087
    -4.078960859  2.100590042-14.491646869     0.000367981  0.000000000 -0.069108845
  length of vectors
     4.201180084 10.963708425 15.200599633     0.243446883  0.096689043  0.069109825

VASP's OUTCAR for polymorph S14, relaxed in r2SCAN+D3(BJ)
  FREE ENERGIE OF THE ION-ELECTRON SYSTEM (eV)
  ---------------------------------------------------
  free  energy   TOTEN  =      -321.31209706 eV
  energy  without entropy=     -321.31209706  energy(sigma->0) =     -321.31209706
 Edisp (eV)   -2.77624
  in kB      -2.70724    -4.72874    -3.10467    -0.00000    -0.00000     0.08135
  external pressure =       -3.51 kB  Pullay stress =        0.00 kB
 VOLUME and BASIS-vectors are now :
 -----------------------------------------------------------------------------
  energy-cutoff  :      600.00
  volume of cell :      645.18
      direct lattice vectors                 reciprocal lattice vectors
    -0.000000000 -4.178133996 -0.000000000    -0.040493290 -0.239341295 -0.012453921
   -12.349959131  2.089066998  0.007265088    -0.080986580  0.000000000 -0.024907842
     3.846235916  0.000000000-12.505840358    -0.000047048  0.000000000 -0.079977109
  length of vectors
     4.178133996 12.525403955 13.083943358     0.243061848  0.084730318  0.079977123

VASP's OUTCAR for polymorph S14, relaxed in r2SCAN+D4
  FREE ENERGIE OF THE ION-ELECTRON SYSTEM (eV)
  ---------------------------------------------------
  free  energy   TOTEN  =      -320.28373390 eV
  energy  without entropy=     -320.28373390  energy(sigma->0) =     -320.28373390
  Edisp (eV):   -1.70672
  in kB      -2.23921    -4.04983    -2.61557     0.00000    -0.00000     0.15722
  external pressure =       -2.97 kB  Pullay stress =        0.00 kB
 VOLUME and BASIS-vectors are now :
 -----------------------------------------------------------------------------
  energy-cutoff  :      600.00
  volume of cell :      656.90
      direct lattice vectors                 reciprocal lattice vectors
     0.000000000 -4.183648313 -0.000000000    -0.040144599 -0.239025828 -0.012628814
   -12.481708528  2.091824156  0.084978900    -0.080289198  0.000000000 -0.025257629
     3.965875398  0.000000000-12.606763636    -0.000541209  0.000000000 -0.079492754
  length of vectors
     4.183648313 12.656065640 13.215848707     0.242702332  0.084168302  0.079494597

VASP's OUTCAR for polymorph S14, relaxed in r2SCAN+rVV10
  FREE ENERGIE OF THE ION-ELECTRON SYSTEM (eV)
  ---------------------------------------------------
  free  energy   TOTEN  =      -312.46131172 eV
  energy  without entropy=     -312.46131172  energy(sigma->0) =     -312.46131172
  in kB      -2.25016    -4.41259    -2.74467     0.00000    -0.00000     0.15036
  external pressure =       -3.14 kB  Pullay stress =        0.00 kB
 VOLUME and BASIS-vectors are now :
 -----------------------------------------------------------------------------
  energy-cutoff  :      600.00
  volume of cell :      643.86
      direct lattice vectors                 reciprocal lattice vectors
    -0.000000000 -4.181598751 -0.000000000    -0.040433545 -0.239142983 -0.012807818
   -12.331216987  2.090799376 -0.109713035    -0.080867090  0.000000000 -0.025615636
     3.944139985 -0.000000000-12.451423027     0.000712543  0.000000000 -0.080086399
  length of vectors
     4.181598751 12.507693287 13.061170530     0.242875026  0.084827160  0.080089569

VASP's OUTCAR for polymorph S135, relaxed in r2SCAN+D3(BJ)
  FREE ENERGIE OF THE ION-ELECTRON SYSTEM (eV)
  ---------------------------------------------------
  free  energy   TOTEN  =      -321.16502599 eV
  energy  without entropy=     -321.16502599  energy(sigma->0) =     -321.16502599
 Edisp (eV)   -2.63444
  in kB      -4.03737    -2.20746    -2.33166    -0.02457     0.02041    -0.00460
  external pressure =       -2.86 kB  Pullay stress =        0.00 kB
 VOLUME and BASIS-vectors are now :
 -----------------------------------------------------------------------------
  energy-cutoff  :      600.00
  volume of cell :      677.64
      direct lattice vectors                 reciprocal lattice vectors
     4.211993309  0.000169359  0.000005428     0.237415371  0.046197727  0.041160293
    -2.105193547 10.828040570 -0.010339086    -0.000003733  0.092366485  0.015079467
    -2.104200896 -2.426117596 14.860213653    -0.000000089  0.000064248  0.067304260
  length of vectors
     4.211993312 11.030793687 15.203277864     0.245345589  0.093589304  0.067304291

VASP's OUTCAR for polymorph S135, relaxed in r2SCAN+D4
  FREE ENERGIE OF THE ION-ELECTRON SYSTEM (eV)
  ---------------------------------------------------
  free  energy   TOTEN  =      -320.18396371 eV
  energy  without entropy=     -320.18396371  energy(sigma->0) =     -320.18396371
  Edisp (eV):   -1.62652
  in kB      -3.45285    -1.79011    -1.88238    -0.02335     0.03291    -0.00753
  external pressure =       -2.38 kB  Pullay stress =        0.00 kB
 VOLUME and BASIS-vectors are now :
 -----------------------------------------------------------------------------
  energy-cutoff  :      600.00
  volume of cell :      686.23
      direct lattice vectors                 reciprocal lattice vectors
     4.222003223  0.000900205 -0.000342170     0.236847933  0.045857385  0.040969368
    -2.108319899 10.891568299 -0.002627179    -0.000018365  0.091814193  0.014949982
    -2.110845243 -2.430369295 14.923337777     0.000005427  0.000017215  0.067012709
  length of vectors
     4.222003333 11.093749579 15.266576989     0.244700495  0.093023376  0.067012712

VASP's OUTCAR for polymorph S135, relaxed in r2SCAN+rVV10
  FREE ENERGIE OF THE ION-ELECTRON SYSTEM (eV)
  ---------------------------------------------------
  free  energy   TOTEN  =      -312.30921852 eV
  energy  without entropy=     -312.30921852  energy(sigma->0) =     -312.30921852
  in kB      -4.06637    -1.92405    -2.17163    -0.01839     0.00663    -0.00078
  external pressure =       -2.72 kB  Pullay stress =        0.00 kB
 VOLUME and BASIS-vectors are now :
 -----------------------------------------------------------------------------
  energy-cutoff  :      600.00
  volume of cell :      678.55
      direct lattice vectors                 reciprocal lattice vectors
     4.215354319 -0.000742638 -0.000574241     0.237241714  0.046151978  0.041111417
    -2.106136510 10.830700817 -0.004739090     0.000018304  0.092340227  0.014943399
    -2.107951941 -2.405070364 14.864310977     0.000009171  0.000031223  0.067281587
  length of vectors
     4.215354424 11.033581179 15.204458743     0.245160732  0.093541557  0.067281594

VASP's OUTCAR for KMnBr3, relaxed in r2SCAN+D3(BJ)
  FREE ENERGIE OF THE ION-ELECTRON SYSTEM (eV)
  ---------------------------------------------------
  free  energy   TOTEN  =      -292.50384019 eV
  energy  without entropy=     -292.50384019  energy(sigma->0) =     -292.50384019
 Edisp (eV)   -2.56227
  in kB      -2.42166    -2.84422    -2.48346    -0.00000     0.00000     0.00000
  external pressure =       -2.58 kB  Pullay stress =        0.00 kB
 VOLUME and BASIS-vectors are now :
 -----------------------------------------------------------------------------
  energy-cutoff  :      600.00
  volume of cell :      557.95
      direct lattice vectors                 reciprocal lattice vectors
     0.000000000 -4.033586666  0.000000000    -0.000000000 -0.247918313 -0.000000000
    -9.226145165  0.000000000  0.000000000    -0.108387629 -0.000000000 -0.000000000
     0.000000000  0.000000000-14.992830834    -0.000000000 -0.000000000 -0.066698545
  length of vectors
     4.033586666  9.226145165 14.992830834     0.247918313  0.108387629  0.066698545

VASP's OUTCAR for KMnBr3, relaxed in r2SCAN+D4
  FREE ENERGIE OF THE ION-ELECTRON SYSTEM (eV)
  ---------------------------------------------------
  free  energy   TOTEN  =      -291.59763422 eV
  energy  without entropy=     -291.59763422  energy(sigma->0) =     -291.59763422
  Edisp (eV):   -1.63081
  in kB      -2.42063    -2.83308    -2.47584     0.00000     0.00000     0.00000
  external pressure =       -2.58 kB  Pullay stress =        0.00 kB
 VOLUME and BASIS-vectors are now :
 -----------------------------------------------------------------------------
  energy-cutoff  :      600.00
  volume of cell :      564.96
      direct lattice vectors                 reciprocal lattice vectors
     0.000000000 -4.045967186  0.000000000     0.000000000 -0.247159691  0.000000000
    -9.279392557  0.000000000  0.000000000    -0.107765675  0.000000000  0.000000000
     0.000000000  0.000000000-15.047796590     0.000000000  0.000000000 -0.066454912
  length of vectors
     4.045967186  9.279392557 15.047796590     0.247159691  0.107765675  0.066454912

VASP's OUTCAR for KMnBr3, relaxed in r2SCAN+rVV10
  FREE ENERGIE OF THE ION-ELECTRON SYSTEM (eV)
  ---------------------------------------------------
  free  energy   TOTEN  =      -284.69859323 eV
  energy  without entropy=     -284.69859323  energy(sigma->0) =     -284.69859323
  in kB      -2.37947    -2.85410    -2.34097     0.00000     0.00000     0.00000
  external pressure =       -2.52 kB  Pullay stress =        0.00 kB
 VOLUME and BASIS-vectors are now :
 -----------------------------------------------------------------------------
  energy-cutoff  :      600.00
  volume of cell :      557.55
      direct lattice vectors                 reciprocal lattice vectors
     0.000000000 -4.035852283  0.000000000    -0.000000000 -0.247779138 -0.000000000
    -9.216020737  0.000000000  0.000000000    -0.108506700 -0.000000000 -0.000000000
     0.000000000  0.000000000-14.990158152    -0.000000000 -0.000000000 -0.066710437
  length of vectors
     4.035852283  9.216020737 14.990158152     0.247779138  0.108506700  0.066710437

VASP's OUTCAR for MnSe, relaxed in r2SCAN+D3(BJ)
  FREE ENERGIE OF THE ION-ELECTRON SYSTEM (eV)
  ---------------------------------------------------
  free  energy   TOTEN  =       -32.89006574 eV
  energy  without entropy=      -32.88908521  energy(sigma->0) =      -32.88957547
 Edisp (eV)   -0.39932
  in kB     -12.02039   -12.02039   -12.02039     0.00000     0.00000    -0.00000
  external pressure =      -12.02 kB  Pullay stress =        0.00 kB
 VOLUME and BASIS-vectors are now :
 -----------------------------------------------------------------------------
  energy-cutoff  :      600.00
  volume of cell :       40.24
      direct lattice vectors                 reciprocal lattice vectors
     0.000000000  2.719907104  2.719907104    -0.183829808  0.183829808  0.183829808
     2.719907104  0.000000000  2.719907104     0.183829808 -0.183829808  0.183829808
     2.719907104  2.719907104  0.000000000     0.183829808  0.183829808 -0.183829808
  length of vectors
     3.846529515  3.846529515  3.846529515     0.318402567  0.318402567  0.318402567

VASP's OUTCAR for MnSe, relaxed in r2SCAN+D4
  FREE ENERGIE OF THE ION-ELECTRON SYSTEM (eV)
  ---------------------------------------------------
  free  energy   TOTEN  =       -32.78076122 eV
  energy  without entropy=      -32.78062394  energy(sigma->0) =      -32.78069258
  Edisp (eV):   -0.29032
  in kB     -11.82499   -11.82499   -11.82499     0.00000     0.00000    -0.00000
  external pressure =      -11.82 kB  Pullay stress =        0.00 kB
 VOLUME and BASIS-vectors are now :
 -----------------------------------------------------------------------------
  energy-cutoff  :      600.00
  volume of cell :       40.61
      direct lattice vectors                 reciprocal lattice vectors
    -0.000000000  2.728093567  2.728093567    -0.183278171  0.183278171  0.183278171
     2.728093567 -0.000000000  2.728093567     0.183278171 -0.183278171  0.183278171
     2.728093567  2.728093567 -0.000000000     0.183278171  0.183278171 -0.183278171
  length of vectors
     3.858106922  3.858106922  3.858106922     0.317447105  0.317447105  0.317447105

VASP's OUTCAR for MnSe, relaxed in r2SCAN+rVV10
  FREE ENERGIE OF THE ION-ELECTRON SYSTEM (eV)
  ---------------------------------------------------
  free  energy   TOTEN  =       -31.93229059 eV
  energy  without entropy=      -31.93191498  energy(sigma->0) =      -31.93210279
  in kB     -10.66079   -10.66079   -10.66079     0.00000    -0.00000    -0.00000
  external pressure =      -10.66 kB  Pullay stress =        0.00 kB
 VOLUME and BASIS-vectors are now :
 -----------------------------------------------------------------------------
  energy-cutoff  :      600.00
  volume of cell :       40.58
      direct lattice vectors                 reciprocal lattice vectors
    -0.000000000  2.727433582  2.727433582    -0.183322521  0.183322521  0.183322521
     2.727433582 -0.000000000  2.727433582     0.183322521 -0.183322521  0.183322521
     2.727433582  2.727433582 -0.000000000     0.183322521  0.183322521 -0.183322521
  length of vectors
     3.857173563  3.857173563  3.857173563     0.317523920  0.317523920  0.317523920

VASP's OUTCAR for KBr, relaxed in r2SCAN+D3(BJ)
  FREE ENERGIE OF THE ION-ELECTRON SYSTEM (eV)
  ---------------------------------------------------
  free  energy   TOTEN  =       -25.90588956 eV
  energy  without entropy=      -25.90588956  energy(sigma->0) =      -25.90588956
 Edisp (eV)   -0.20372
  in kB      -0.07753    -0.07753    -0.07753    -0.00000    -0.00000     0.00000
  external pressure =       -0.08 kB  Pullay stress =        0.00 kB
 VOLUME and BASIS-vectors are now :
 -----------------------------------------------------------------------------
  energy-cutoff  :      600.00
  volume of cell :       69.97
      direct lattice vectors                 reciprocal lattice vectors
     0.000000000  3.270583010  3.270583010    -0.152877942  0.152877942  0.152877942
     3.270583010 -0.000000000  3.270583010     0.152877942 -0.152877942  0.152877942
     3.270583010  3.270583010 -0.000000000     0.152877942  0.152877942 -0.152877942
  length of vectors
     4.625302850  4.625302850  4.625302850     0.264792363  0.264792363  0.264792363

VASP's OUTCAR for KBr, relaxed in r2SCAN+D4
  FREE ENERGIE OF THE ION-ELECTRON SYSTEM (eV)
  ---------------------------------------------------
  free  energy   TOTEN  =       -25.79847429 eV
  energy  without entropy=      -25.79847429  energy(sigma->0) =      -25.79847429
  Edisp (eV):   -0.09396
  in kB      -0.08450    -0.08450    -0.08450     0.00000     0.00000     0.00000
  external pressure =       -0.08 kB  Pullay stress =        0.00 kB
 VOLUME and BASIS-vectors are now :
 -----------------------------------------------------------------------------
  energy-cutoff  :      600.00
  volume of cell :       71.04
      direct lattice vectors                 reciprocal lattice vectors
     0.000000000  3.287236003  3.287236003    -0.152103469  0.152103469  0.152103469
     3.287236003 -0.000000000  3.287236003     0.152103469 -0.152103469  0.152103469
     3.287236003  3.287236003 -0.000000000     0.152103469  0.152103469 -0.152103469
  length of vectors
     4.648853738  4.648853738  4.648853738     0.263450937  0.263450937  0.263450937

VASP's OUTCAR for KBr, relaxed in r2SCAN+rVV10
  FREE ENERGIE OF THE ION-ELECTRON SYSTEM (eV)
  ---------------------------------------------------
  free  energy   TOTEN  =       -25.19265546 eV
  energy  without entropy=      -25.19265546  energy(sigma->0) =      -25.19265546
  in kB      -0.12465    -0.12465    -0.12465     0.00000     0.00000     0.00000
  external pressure =       -0.12 kB  Pullay stress =        0.00 kB
 VOLUME and BASIS-vectors are now :
 -----------------------------------------------------------------------------
  energy-cutoff  :      600.00
  volume of cell :       69.91
      direct lattice vectors                 reciprocal lattice vectors
    -0.000000000  3.269679144  3.269679144    -0.152920203  0.152920203  0.152920203
     3.269679144 -0.000000000  3.269679144     0.152920203 -0.152920203  0.152920203
     3.269679144  3.269679144 -0.000000000     0.152920203  0.152920203 -0.152920203
  length of vectors
     4.624024589  4.624024589  4.624024589     0.264865562  0.264865562  0.264865562

VASP's OUTCAR for K4MnBr6, relaxed in r2SCAN+D3(BJ)
  FREE ENERGIE OF THE ION-ELECTRON SYSTEM (eV)
  ---------------------------------------------------
  free  energy   TOTEN  =      -301.53448293 eV
  energy  without entropy=     -301.53448293  energy(sigma->0) =     -301.53448293
 Edisp (eV)   -2.30964
  in kB      -1.12118    -1.12118    -1.11065     0.00000     0.00000     0.00000
  external pressure =       -1.12 kB  Pullay stress =        0.00 kB
 VOLUME and BASIS-vectors are now :
 -----------------------------------------------------------------------------
  energy-cutoff  :      600.00
  volume of cell :      697.78
      direct lattice vectors                 reciprocal lattice vectors
     6.254341163  3.610945554  5.149484571     0.079944472  0.046155962  0.064731398
    -6.254341163  3.610945554  5.149484571    -0.079944472  0.046155962  0.064731398
     0.000000000 -7.221891108  5.149484571    -0.000000000 -0.092311924  0.064731398
  length of vectors
     8.869774660  8.869774660  8.869774660     0.112745932  0.112745932  0.112745932

VASP's OUTCAR for K4MnBr6, relaxed in r2SCAN+D4
  FREE ENERGIE OF THE ION-ELECTRON SYSTEM (eV)
  ---------------------------------------------------
  free  energy   TOTEN  =      -300.50817543 eV
  energy  without entropy=     -300.50817543  energy(sigma->0) =     -300.50817543
  Edisp (eV):   -1.25757
  in kB      -1.15018    -1.15018    -1.16320     0.00000    -0.00000     0.00000
  external pressure =       -1.15 kB  Pullay stress =        0.00 kB
 VOLUME and BASIS-vectors are now :
 -----------------------------------------------------------------------------
  energy-cutoff  :      600.00
  volume of cell :      707.71
      direct lattice vectors                 reciprocal lattice vectors
     6.285486402  3.628927266  5.171167061     0.079548339  0.045927255  0.064459982
    -6.285486402  3.628927266  5.171167061    -0.079548339  0.045927255  0.064459982
    -0.000000000 -7.257854533  5.171167061     0.000000000 -0.091854509  0.064459982
  length of vectors
     8.911645258  8.911645258  8.911645258     0.112215597  0.112215597  0.112215597

VASP's OUTCAR for K4MnBr6, relaxed in r2SCAN+rVV10
  FREE ENERGIE OF THE ION-ELECTRON SYSTEM (eV)
  ---------------------------------------------------
  free  energy   TOTEN  =      -293.51822869 eV
  energy  without entropy=     -293.51822869  energy(sigma->0) =     -293.51822869
  in kB      -1.14742    -1.14742    -1.12846     0.00000     0.00000    -0.00000
  external pressure =       -1.14 kB  Pullay stress =        0.00 kB
 VOLUME and BASIS-vectors are now :
 -----------------------------------------------------------------------------
  energy-cutoff  :      600.00
  volume of cell :      696.23
      direct lattice vectors                 reciprocal lattice vectors
     6.248608893  3.607636026  5.147453926     0.080017810  0.046198304  0.064756934
    -6.248608893  3.607636026  5.147453926    -0.080017810  0.046198304  0.064756934
     0.000000000 -7.215272053  5.147453926     0.000000000 -0.092396608  0.064756934
  length of vectors
     8.863206683  8.863206683  8.863206683     0.112829933  0.112829933  0.112829933

VASP's OUTCAR for K3MnBr5, relaxed in r2SCAN+D3(BJ)
  FREE ENERGIE OF THE ION-ELECTRON SYSTEM (eV)
  ---------------------------------------------------
  free  energy   TOTEN  =      -498.84350618 eV
  energy  without entropy=     -498.84350618  energy(sigma->0) =     -498.84350618
 Edisp (eV)   -3.99582
  in kB      -1.29960    -1.29960    -1.34259     0.00000     0.00000    -0.00000
  external pressure =       -1.31 kB  Pullay stress =        0.00 kB
 VOLUME and BASIS-vectors are now :
 -----------------------------------------------------------------------------
  energy-cutoff  :      600.00
  volume of cell :     1150.21
      direct lattice vectors                 reciprocal lattice vectors
     8.707905000  0.000000000  0.000000000     0.114838184  0.000000000  0.000000000
     0.000000000  8.707905000  0.000000000     0.000000000  0.114838184  0.000000000
     0.000000000  0.000000000 15.168765000     0.000000000  0.000000000  0.065924945
  length of vectors
     8.707905000  8.707905000 15.168765000     0.114838184  0.114838184  0.065924945

VASP's OUTCAR for K3MnBr5, relaxed in r2SCAN+D4
  FREE ENERGIE OF THE ION-ELECTRON SYSTEM (eV)
  ---------------------------------------------------
  free  energy   TOTEN  =      -497.11594398 eV
  energy  without entropy=     -497.11594398  energy(sigma->0) =     -497.11594398
  Edisp (eV):   -2.21134
  in kB      -1.07839    -1.07839    -1.45915     0.00000     0.00000     0.00000
  external pressure =       -1.21 kB  Pullay stress =        0.00 kB
 VOLUME and BASIS-vectors are now :
 -----------------------------------------------------------------------------
  energy-cutoff  :      600.00
  volume of cell :     1170.83
      direct lattice vectors                 reciprocal lattice vectors
     8.773794000  0.000000000  0.000000000     0.113975778  0.000000000  0.000000000
     0.000000000  8.773794000  0.000000000     0.000000000  0.113975778  0.000000000
     0.000000000  0.000000000 15.209655000     0.000000000  0.000000000  0.065747711
  length of vectors
     8.773794000  8.773794000 15.209655000     0.113975778  0.113975778  0.065747711

VASP's OUTCAR for K3MnBr5, relaxed in r2SCAN+rVV10
  FREE ENERGIE OF THE ION-ELECTRON SYSTEM (eV)
  ---------------------------------------------------
  free  energy   TOTEN  =      -485.32523731 eV
  energy  without entropy=     -485.32523731  energy(sigma->0) =     -485.32523731
  in kB      -1.33824    -1.33824    -1.52580     0.00000     0.00000     0.00000
  external pressure =       -1.40 kB  Pullay stress =        0.00 kB
 VOLUME and BASIS-vectors are now :
 -----------------------------------------------------------------------------
  energy-cutoff  :      600.00
  volume of cell :     1147.74
      direct lattice vectors                 reciprocal lattice vectors
     8.696878818  0.000000000  0.000000000     0.114983780  0.000000000  0.000000000
     0.000000000  8.696878818  0.000000000     0.000000000  0.114983780  0.000000000
     0.000000000  0.000000000 15.174570333     0.000000000  0.000000000  0.065899724
  length of vectors
     8.696878818  8.696878818 15.174570333     0.114983780  0.114983780  0.065899724
